# The study of a defect in HSE06 for S2: RbXeF3

Its self-consistent runs, the preliminary ones and those for corrections included. Energies and band edges depend on the cutoff and k-points, and different programs and functionals share no zero. A gap that is reported also takes in k-points off these meshes
| Program | Functional | Cutoff (eV) | Cell | Å³/atom | k-points | Energy (eV) | Band edges on its mesh (eV) | Pressure (GPa) | Largest force (eV/Å) |
| --- | --- | --- | --- | --- | --- | --- | --- | --- | --- |
| Our DFT code | r2scan+rvv10 | 500 | Rb4Xe4F12 | 20.596 | 12 | −44460.21291 | 2.6514 4.4691 | −0.226 | 0.0753 |
| Our DFT code | r2scan+rvv10 | 500 | Rb4Xe4F12 | 20.529 | 12 | −44460.21457 | 2.6886 4.5331 | −0.001 | 0.0013 |
| Our DFT code | r2scan+rvv10 | 500 | Rb4Xe4F12 | 20.529 | 27 | −44460.21471 | 2.6886 4.5272 | −0.002 | 0.0013 |
| Our DFT code | r2scan (the frozen core as stored) | 500 | Rb4Xe4F12 | 20.529 | 12 | −44478.72898 | 2.7059 4.5578 | 0.913 | 0.0233 |
| Our DFT code | r2scan (the frozen core as stored) | 500 | Rb4Xe4F12 | 20.529 | 27 | −44478.72911 | 2.7059 4.5517 | 0.912 | 0.0233 |
| Our DFT code | r2scan (the frozen core as stored) | 500 | Rb4Xe4F12 | 20.529 | 27 | −44478.72911 | 2.7059 4.5517 |  |  |
| Our DFT code | hse06 (the frozen core as stored) | 500 | Rb4Xe4F12 | 20.529 | 12 | −44382.16835 | 1.7498 4.9562 |  |  |
| Our DFT code | r2scan (the frozen core as stored) | 500 | Rb4Xe4F12 | 20.529 | 22 | −44478.72915 | 2.7059 4.5578 | 0.912 | 0.0233 |
| VASP | r2scan | 420 | Rb4Xe4F12 | 20.529 | 22 | −215.98438 |  | −0.059 | 0.8233 |
| VASP | r2scan+rvv10 | 420 | Rb4Xe4F12 | 20.529 | 22 | −211.00278 |  | −0.880 | 0.8556 |
| Our DFT code | r2scan | 500 | Rb4Xe4F12 | 20.529 | 12 | −44478.72636 | 2.7070 4.5573 | 0.910 | 0.0260 |
| Our DFT code | r2scan | 500 | Rb4Xe4F12 | 20.529 | 27 | −44478.72649 | 2.7070 4.5512 | 0.910 | 0.0260 |
| Our DFT code | r2scan | 500 | Rb4Xe4F12 | 20.529 | 12 | −44478.72636 | 2.7069 4.5573 |  |  |
| Our DFT code | r2scan | 500 | Rb4Xe4F12 | 20.529 | 22 | −44478.72645 | 2.7070 4.5573 |  |  |

Its other runs
| Program | Run | Functional | Cutoff or basis | Atoms | k-mesh | Charge | Energy (eV) | Levels round the gap (eV) |
| --- | --- | --- | --- | --- | --- | --- | --- | --- |
| VASP | supercell | pbesol | 300 eV | 80 | one point |  | −216.41972 | −3.296 −3.264 −1.966 −1.946 |
| VASP | supercell | pbesol | 300 eV | 79 | one point | -1 | −213.31547 | −3.198 −3.091 −2.170 −2.007 |
| VASP | supercell | pbesol | 300 eV | 79 | one point | -1 | −213.21314 | −3.278 −3.154 −2.039 −2.005 |
| VASP | supercell | pbesol | 300 eV | 79 | one point | +1 | −206.36393 | −3.793 −3.782 −3.765 −2.017 |
| VASP | supercell | pbesol | 300 eV | 79 | one point | +1 | −206.35910 | −3.790 −3.777 −3.761 −2.034 |
| VASP | supercell | pbesol | 300 eV | 79 | one point | +1 | −206.50710 | −3.849 −3.837 −2.034 −1.876; −3.700 −3.679 −3.662 −3.586 |
| VASP | supercell | pbesol | 300 eV | 79 | one point |  | −210.04340 | −3.559 −3.507 −2.068 −1.911; −3.499 −3.443 −3.401 −2.067 |
| VASP | supercell | pbesol | 300 eV | 79 | one point |  | −210.03756 | −3.549 −3.495 −2.068 −1.914; −3.486 −3.434 −3.388 −2.068 |
| VASP | supercell | pbesol | 300 eV | 79 | one point |  | −210.04005 | −3.559 −3.507 −2.063 −1.908; −3.500 −3.446 −3.403 −2.063 |
| VASP | supercell | r2scan+rvv10 | 420 eV | 80 | one point |  | −844.47548 | −3.676 −3.651 −1.996 −1.992 |
| VASP | supercell | r2scan+rvv10 | 420 eV | 79 | one point | -1 | −828.27151 | −3.512 −3.404 −2.241 −2.067 |
| VASP | supercell | r2scan+rvv10 | 420 eV | 79 | one point | +1 | −820.50122 | −4.274 −4.248 −4.227 −2.061 |
| VASP | supercell | r2scan+rvv10 | 420 eV | 79 | one point |  | −824.65915 | −3.949 −3.875 −2.087 −1.917; −3.881 −3.812 −3.761 −2.087 |
